# A search for the first decomposition for S1: Sc3Si2As3F32

Its self-consistent runs, the preliminary ones and those for corrections included. Energies and band edges depend on the cutoff and k-points, and different programs and functionals share no zero
| Program | Functional | Cutoff (eV) | Cell | Å³/atom | k-points | Energy (eV) | Pressure (GPa) | Largest force (eV/Å) |
| --- | --- | --- | --- | --- | --- | --- | --- | --- |
| VASP | r2scan+rvv10 (spin) | 500 | As2F10 | 16.792 | 6 | −83.16426 |  | 0.0935 |
| VASP | r2scan+rvv10 | 600 | As2F10 | 13.694 | 6 | −83.36830 | 0.093 | 0.0304 |
| VASP | r2scan+rvv10 | 600 | As2F10 | 13.747 | 6 | −83.36720 | 0.001 | 0.0023 |
| VASP | r2scan+rvv10 | 600 | As2F10 | 13.747 | 18 | −83.36699 | −0.058 | 0.0023 |
| VASP | r2scan+rvv10 (spin) | 500 | Sc2F6 | 16.344 | 10 | −78.19712 |  | 0.0043 |
| VASP | r2scan+rvv10 | 600 | Sc2F6 | 14.097 | 6 | −78.24204 | 0.224 | 0.0119 |
| VASP | r2scan+rvv10 | 600 | Sc2F6 | 14.116 | 6 | −78.24326 | −0.004 | 0.0006 |
| VASP | r2scan+rvv10 | 600 | Sc2F6 | 14.116 | 32 | −78.24272 | 0.027 | 0.0007 |
| VASP | r2scan+rvv10 (spin) | 500 | Si1F4 | 17.475 | 8 | −36.79528 |  | 0.0254 |
| VASP | r2scan+rvv10 | 600 | Si1F4 | 14.416 | 7 | −36.85606 | 0.001 | 0.0049 |
| VASP | r2scan+rvv10 | 600 | Si1F4 | 14.459 | 8 | −36.85616 | −0.000 | 0.0004 |
| VASP | r2scan+rvv10 | 600 | Si1F4 | 14.459 | 20 | −36.85610 | −0.087 | 0.0003 |
| VASP | r2scan+rvv10 (spin) | 500 | As4F16 | 15.060 | 9 | −147.31227 |  | 0.1138 |
| VASP | r2scan+rvv10 | 600 | As4F16 | 13.757 | 6 | −147.32062 | −0.052 | 0.0359 |
| VASP | r2scan+rvv10 | 600 | As4F16 | 13.757 | 30 | −147.32610 | 0.020 | 0.0353 |
